# Infrared spectrum and reflectivity: Yb4Pb3Se3N12, polymorph S34

The nominal charges in Yb4Pb3Se3N12 are Yb +3, Pb +4, Se +4 and N -3.

Settings, polymorph S34 of Yb4Pb3Se3N12
Our DFT code, 500 eV, 0 K, no spin–orbit coupling; structure and forces: r²SCAN+rVV10 with a Hubbard U of 4.24 eV on Yb; field response: HSE06
U of 4.24 eV on Yb: the same as in the magnetic calculations, where it is matched to HSE06
collinear spins, 0.0 μB in the cell: opposed moments (2 Yb up, 2 Yb down), reached from a parallel start; the magnetic calculations found this polymorph's lowest order in another arrangement of its atoms, so it isn't used here
error bars cover: for a frequency the k-mesh, cutoff, step and force noise, and for strengths the field's k-mesh; never the functional's error or temperature
not calculated: line widths, overtones, free carriers

Strongest infrared lines, then the highest, polymorph S34 of Yb4Pb3Se3N12 (63 allowed)
cm⁻¹           symmetry  km/mol per formula unit  share  kinetic energy; motion
381.4          A         4024                     32%    N 94%; stretches Yb–N
303.7          A         2440                     19%    N 94%; stretches Yb–N
323.9          A         2045                     16%    N 96%; stretches Yb–N
52.4 ± 0.9     A         534                      4%     Se 71%, Pb 23%
97.6           A         434                      3%     Se 59%, N 29%
2412.5 ± 31.0  A         0.0016                   0%     N 100%; stretches N–N
2411.4         A         0.0104                   0%     N 100%; stretches N–N
2401.6         A         2.40                     0%     N 100%; stretches N–N
whole strength: 12584 ± 35 km/mol per formula unit, unsettled on its k-mesh (the bar is only the change on another k-mesh)
widest bands in which a diagonal entry of the undamped permittivity is negative (a weak mode's narrow break can end one,
  so the unbroken band may be wider): 98–141 cm⁻¹ along x; 324–398 cm⁻¹ along y; 494–503 cm⁻¹ along z
highest longitudinal mode: 2413 cm⁻¹ (4.1 µm)
the widest bands were found on a grid that stops at some weak modes' narrow breaks and steps over others; with no break under 0.5 cm⁻¹ ending one, the widest is 381–447 cm⁻¹ along x; only bands with an end that moves by over 3% are named, and only for this ordering
